# The study of a defect in HSE06 for F1-1: Cs3K4Hg9Au2Cl27

Its self-consistent runs, the preliminary ones and those for corrections included. Energies and band edges depend on the cutoff and k-points, and different programs and functionals share no zero. A gap that is reported also takes in k-points off these meshes
| Program | Functional | Cutoff (eV) | Cell | Å³/atom | k-points | Energy (eV) | Band edges on its mesh (eV) | Pressure (GPa) | Largest force (eV/Å) |
| --- | --- | --- | --- | --- | --- | --- | --- | --- | --- |
| Our DFT code | r2scan+rvv10 | 500 | Cs3K4Hg9Au2Cl27 | 28.818 | 7 | −203253.09066 | 3.2846 5.9945 | −0.002 | 0.0443 |
| Our DFT code | r2scan+rvv10 | 500 | Cs3K4Hg9Au2Cl27 | 28.771 | 7 | −203253.09477 | 3.3095 6.0015 | 0.000 | 0.0047 |
| Our DFT code | r2scan+rvv10 | 500 | Cs3K4Hg9Au2Cl27 | 28.771 | 19 | −203253.09491 | 3.3103 6.0015 | 0.000 | 0.0048 |
| Our DFT code | r2scan (the frozen core as stored) | 500 | Cs3K4Hg9Au2Cl27 | 28.771 | 7 | −203315.19051 | 3.3195 6.0367 | 0.809 | 0.0196 |
| Our DFT code | r2scan (the frozen core as stored) | 500 | Cs3K4Hg9Au2Cl27 | 28.771 | 19 | −203315.19065 | 3.3196 6.0367 | 0.809 | 0.0196 |
| Our DFT code | r2scan (the frozen core as stored) | 500 | Cs3K4Hg9Au2Cl27 | 28.771 | 19 | −203315.19065 | 3.3196 6.0367 |  |  |
| Our DFT code | hse06 (the frozen core as stored) | 500 | Cs3K4Hg9Au2Cl27 | 28.771 | 3 | −203048.66745 | 2.8073 6.3738 |  |  |
| Our DFT code | r2scan (the frozen core as stored) | 500 | Cs3K4Hg9Au2Cl27 | 28.771 | 10 | −203315.19061 | 3.3296 6.0367 | 0.809 | 0.0196 |
| VASP | r2scan | 330 | Cs3K4Hg9Au2Cl27 | 28.771 | 10 | −861.28626 |  | 0.880 | 0.0926 |
| VASP | r2scan+rvv10 | 330 | Cs3K4Hg9Au2Cl27 | 28.771 | 10 | −850.09129 |  | 0.146 | 0.1177 |
| Our DFT code | r2scan | 500 | Cs3K4Hg9Au2Cl27 | 28.771 | 7 | −203315.23858 | 3.3233 6.0427 | 0.827 | 0.0149 |
| Our DFT code | r2scan | 500 | Cs3K4Hg9Au2Cl27 | 28.771 | 19 | −203315.23871 | 3.3236 6.0427 | 0.826 | 0.0148 |
| Our DFT code | r2scan | 500 | Cs3K4Hg9Au2Cl27 | 28.771 | 7 | −203315.23858 | 3.3233 6.0427 |  |  |
| Our DFT code | r2scan | 500 | Cs3K4Hg9Au2Cl27 | 28.771 | 10 | −203315.23868 | 3.3136 6.0427 |  |  |

Its other runs
| Program | Run | Functional | Cutoff or basis | Atoms | k-mesh | Charge | Energy (eV) | Levels round the gap (eV) |
| --- | --- | --- | --- | --- | --- | --- | --- | --- |
| VASP | supercell | pbesol | 300 eV | 90 | one point |  | −237.93637 | −0.457 −0.452 1.980 2.299 |
| VASP | supercell | pbesol | 300 eV | 90 | one point | +1 | −235.55531 | −0.512 −0.482 1.919 2.238 |
| VASP | supercell | pbesol | 300 eV | 90 | one point | +1 | −235.56779 | −0.507 −0.486 1.915 2.247 |
| VASP | supercell | pbesol | 300 eV | 90 | one point | -1 | −233.38839 | −0.495 0.183 1.962 2.118 |
| VASP | supercell | pbesol | 300 eV | 90 | one point | -1 | −233.39084 | −0.481 0.207 1.966 2.131 |
| VASP | supercell | pbesol | 300 eV | 90 | one point | -1 | −233.34639 | −0.492 0.142 1.957 2.190 |
| VASP | supercell | pbesol | 300 eV | 90 | one point | -1 | −233.39430 | −0.488 0.165 1.959 2.108 |
| VASP | supercell | pbesol | 300 eV | 90 | one point | -1 | −233.39198 | −0.490 0.165 1.959 2.119 |
| VASP | supercell | pbesol | 300 eV | 90 | one point |  | −233.71865 | −0.500 1.782 2.144 2.191; −0.516 −0.496 1.827 2.185 |
| VASP | supercell | pbesol | 300 eV | 90 | one point |  | −233.99014 | −0.489 0.875 1.990 2.237; −0.504 −0.487 1.174 2.001 |
| VASP | supercell | pbesol | 300 eV | 90 | one point |  | −233.93630 | −0.497 1.046 1.974 2.204; −0.516 −0.495 1.340 1.995 |
| VASP | supercell | r2scan+rvv10 | 330 eV | 90 | one point |  | −1700.21687 | −0.777 −0.767 2.039 2.325 |
| VASP | supercell | r2scan+rvv10 | 330 eV | 90 | one point | +1 | −1699.60988 | −0.809 −0.788 1.944 2.262 |
| VASP | supercell | r2scan+rvv10 | 330 eV | 90 | one point | -1 | −1697.80189 | −0.801 −0.008 2.027 2.152 |
| VASP | supercell | r2scan+rvv10 | 330 eV | 90 | one point |  | −1698.28545 | −0.799 0.545 2.057 2.260; −0.826 −0.797 1.132 2.071 |
| VASP | supercell | pbesol | 300 eV | 90 | one point |  | −237.93287 | −0.460 −0.455 1.979 2.299 |
| VASP | supercell | hse06 | 330 eV | 90 | one point | +1 | −269.94565 | −1.270 −1.248 2.334 2.667 |
| VASP | supercell | hse06 | 330 eV | 90 | one point |  | −272.33218 | −1.243 −1.231 2.421 2.709 |
| VASP | supercell | hse06 | 330 eV | 90 | one point |  | −268.33986 | −1.257 0.319 2.440 2.621; −1.291 −1.255 1.464 2.459 |
| VASP | supercell | hse06 | 330 eV | 90 | one point | -1 | −267.79016 | −1.261 −0.258 2.403 2.502 |
